# More states and competing phases in DFT: Cs3K4Hg9Au2Cl27

DFT here is VASP in r²SCAN+rVV10.

KAuCl4, as DFT relaxed it:
P21/c; a 8.545, b 6.296, c 12.075, α 90.0, β 96.2, γ 90.0
K 4e 0.791 0.950 0.818
Au 2d 0.500 0.500 0.000
Au 2c 0.000 0.500 0.000
Cl 4e 0.673 0.759 0.072
Cl 4e 0.508 0.341 0.172
Cl 4e 0.133 0.703 0.451
Cl 4e 0.900 0.051 0.317
K has 9 Cl at 3.13–3.54 Å; Au has 4 Cl at 2.30 Å.

The relaxation of KAuCl4 on the coarser k-mesh, printed by the script:
step   energy/eV  volume/Å³  force/(eV/Å)  pressure/GPa  cycles
   1  -349.63116    691.393        0.0943        -0.944       9
   2  -349.69676    677.654        0.0969        -0.715      13
   3  -349.76707    656.895        0.0377        -0.269      12
   4  -349.77637    642.999        0.0336          0.08      12
   5  -349.77783    645.847        0.0137         0.078      12

VASP's OSZICAR for KAuCl4, on the final 4×3×2 k-mesh:
       N       E                     dE             d eps       ncg     rms          rms(c)
DAV:   1    -0.349921991350E+03   -0.34992E+03   -0.58974E+00  5248   0.248E+01    0.153E+01
DAV:   2    -0.349768148104E+03    0.15384E+00   -0.52752E-01  5680   0.953E+00    0.630E+00
DAV:   3    -0.349780387028E+03   -0.12239E-01   -0.24828E-01  6120   0.249E+00    0.162E+00
DAV:   4    -0.349778387034E+03    0.20000E-02   -0.34127E-02  6024   0.238E+00    0.993E-01
DAV:   5    -0.349778125292E+03    0.26174E-03   -0.80431E-03  5896   0.115E+00    0.229E-01
DAV:   6    -0.349778046434E+03    0.78858E-04   -0.14380E-03  5936   0.220E-01    0.127E-01
DAV:   7    -0.349777922248E+03    0.12419E-03   -0.55670E-04  6064   0.262E-01    0.434E-02
DAV:   8    -0.349777932415E+03   -0.10167E-04   -0.19099E-04  4976   0.584E-02    0.310E-02
DAV:   9    -0.349777930126E+03    0.22889E-05   -0.81128E-06  2776   0.234E-02
   1 F= -.34977793E+03 E0= -.34977793E+03  d E =-.120268E-12

CsHg5Cl11, as DFT relaxed it:
C2/m; a 11.667, b 14.023, c 6.621, α 90.0, β 119.3, γ 90.0
Cs 2a 0.000 0.000 0.000
Hg 8j 0.814 0.170 0.314
Hg 2b 0.500 0.000 0.000
Cl 8j 0.296 0.876 0.073
Cl 8j 0.577 0.276 0.302
Cl 2c 0.000 0.000 0.500
Cl 4i 0.350 0.000 0.607
Cs has 10 Cl at 3.31–3.68 Å; Hg has 2 Cl at 2.32–2.34 Å.

The relaxation of CsHg5Cl11 on the coarser k-mesh, printed by the script:
step   energy/eV  volume/Å³  force/(eV/Å)  pressure/GPa  cycles
   1   -350.2536    508.112        0.0267        -0.804       9
   2  -350.30164    498.015        0.0269        -0.596      14
   3  -350.35655    479.498        0.0213        -0.127      12
   4  -350.36242    470.452        0.0197         0.154      11
   5  -350.36303     472.34        0.0167         0.092      15

VASP's OSZICAR for CsHg5Cl11, on the final 4×3×3 k-mesh:
       N       E                     dE             d eps       ncg     rms          rms(c)
DAV:   1    -0.350377241822E+03   -0.35038E+03   -0.38131E+00  4160   0.126E+01    0.360E+00
DAV:   2    -0.350361797383E+03    0.15444E-01   -0.20543E-01  5040   0.360E+00    0.233E+00
DAV:   3    -0.350364546947E+03   -0.27496E-02   -0.44054E-02  4620   0.132E+00    0.719E-01
DAV:   4    -0.350364335805E+03    0.21114E-03   -0.61899E-03  4808   0.741E-01    0.432E-01
DAV:   5    -0.350364483471E+03   -0.14767E-03   -0.12057E-03  4348   0.132E-01    0.120E-01
DAV:   6    -0.350364434302E+03    0.49169E-04   -0.24243E-04  4832   0.163E-01    0.475E-02
DAV:   7    -0.350364441935E+03   -0.76329E-05   -0.50431E-05  4044   0.288E-02    0.346E-02
DAV:   8    -0.350364445543E+03   -0.36081E-05   -0.26452E-06  2128   0.129E-02
   1 F= -.35036445E+03 E0= -.35036445E+03  d E =-.185705-107

K2HgCl4, as DFT relaxed it:
Pbam; a 7.696, b 11.732, c 4.374, α 90.0, β 90.0, γ 90.0
K 4g 0.908 0.320 0.000
Hg 2b 0.500 0.500 0.500
Cl 4g 0.271 0.441 0.000
Cl 4h 0.622 0.306 0.500
K has 7 Cl at 3.11–3.24 Å; Hg has 6 Cl at 2.46–2.89 Å.

The relaxation of K2HgCl4 on the coarser k-mesh, printed by the script:
step   energy/eV  volume/Å³  force/(eV/Å)  pressure/GPa  cycles
   1    -199.372    410.486        0.0553        -0.732       8
   2  -199.40351    402.328        0.0533        -0.337      12
   3  -199.41858    393.256        0.0148         0.187      13
   4  -199.41924    394.924        0.0019         0.057      13

VASP's OSZICAR for K2HgCl4, on the final 5×3×2 k-mesh:
       N       E                     dE             d eps       ncg     rms          rms(c)
DAV:   1    -0.199436298149E+03   -0.19944E+03   -0.27255E+00  2512   0.108E+01    0.263E+00
DAV:   2    -0.199421015983E+03    0.15282E-01   -0.26734E-01  3448   0.391E+00    0.193E+00
DAV:   3    -0.199419200069E+03    0.18159E-02   -0.32539E-02  3456   0.991E-01    0.110E+00
DAV:   4    -0.199420503115E+03   -0.13030E-02   -0.98132E-03  3416   0.580E-01    0.186E-01
DAV:   5    -0.199420353120E+03    0.14999E-03   -0.99680E-04  3320   0.215E-01    0.118E-01
DAV:   6    -0.199420333159E+03    0.19961E-04   -0.18780E-04  3464   0.643E-02    0.600E-02
DAV:   7    -0.199420340747E+03   -0.75884E-05   -0.23698E-05  2520   0.280E-02    0.147E-02
DAV:   8    -0.199420340339E+03    0.40802E-06   -0.29884E-06  1832   0.145E-02
   1 F= -.19942034E+03 E0= -.19942034E+03  d E =-.300213E-22

HgCl2, as DFT relaxed it:
Pnma; a 12.673, b 5.870, c 4.304, α 90.0, β 90.0, γ 90.0
Hg 4c 0.375 0.250 0.951
Cl 4c 0.232 0.250 0.620
Cl 4c 0.516 0.250 0.290
Hg has 2 Cl at 2.30 Å.

The relaxation of HgCl2 on the coarser k-mesh, printed by the script:
step   energy/eV  volume/Å³  force/(eV/Å)  pressure/GPa  cycles
   1  -248.61051     523.93        0.1854        -0.602       9
   2  -248.67109    513.508        0.1848        -0.595      14
   3  -248.78042    496.146        0.1823        -0.597      11
   4    -248.891    479.257         0.175        -0.551      11
   5  -249.00294    462.828        0.1713        -0.478      11
   6   -249.1154    446.892        0.1734        -0.365      11
   7  -249.22831    431.402        0.2133        -0.214      11
   8  -249.34207    416.347        0.2612        -0.029      11
   9  -249.46848    400.659        0.3225         0.261      14
  10  -249.67103    381.141         0.439         0.713      15
  11  -249.84442    366.883        0.5234         1.083      15
  12  -250.01306    353.835        0.5776         1.417      15
  13  -250.17577    341.403        0.5862         1.692      14
  14  -250.32076    329.547        0.5367          1.89      15
  15  -250.43229    318.598        0.4506         1.965      15
  16  -250.48612    315.527        0.1875         1.018      15
  17  -250.50537    316.126        0.2913          0.99      12
  18  -250.51887     321.28        0.1681         0.429      11
  19  -250.53194    318.311         0.107         0.458      15
  20  -250.55652     314.45        0.0377         0.233      13
  21  -250.57172    312.867        0.0888         0.166      13
  22  -250.58998    313.018        0.1326        -0.005      13
  23  -250.60917    315.097        0.1529        -0.178      15
  24  -250.62116    319.403        0.1169        -0.306      14
  25  -250.62403     320.33        0.0662        -0.206      11
  26  -250.62497    319.753        0.0384        -0.058      12
  27   -250.6257    319.875        0.0374         0.681      11
  28  -250.59278    324.527        0.1184        -0.042      11
  29  -250.62688    322.129        0.0733        -0.177      14
  30  -250.62879    321.971        0.0383        -0.128      12
  31  -250.62976     322.03        0.0165        -0.144      12
  32  -250.63012     322.19        0.0187        -0.161      12
  33  -250.63038    322.565        0.0235        -0.194      12
  34   -250.6305    322.729        0.0198        -0.202      19
  35   -250.6242    325.109        0.0177        -0.305      12
  36  -250.63066     323.01        0.0133        -0.239      12
  37  -250.63072     322.99        0.0175        -0.202      13
  38  -250.63091    322.913        0.0143        -0.196      19
  39  -250.63161    322.663        0.0231         -0.11      12
  40  -250.63253    322.036        0.0249        -0.083      12
  41  -250.63461    320.164        0.0098        -0.032      13

VASP's OSZICAR for HgCl2, on the final 6×4×2 k-mesh:
       N       E                     dE             d eps       ncg     rms          rms(c)
DAV:   1    -0.250666117279E+03   -0.25067E+03   -0.29053E+00  5422   0.133E+01    0.314E+00
DAV:   2    -0.250641908858E+03    0.24208E-01   -0.16451E-01  6168   0.411E+00    0.191E+00
DAV:   3    -0.250645692964E+03   -0.37841E-02   -0.40245E-02  6042   0.140E+00    0.763E-01
DAV:   4    -0.250645047246E+03    0.64572E-03   -0.52356E-03  6064   0.777E-01    0.466E-01
DAV:   5    -0.250645242134E+03   -0.19489E-03   -0.12544E-03  4704   0.154E-01    0.172E-01
DAV:   6    -0.250645198060E+03    0.44075E-04   -0.13410E-04  6112   0.135E-01    0.780E-02
DAV:   7    -0.250645196907E+03    0.11526E-05   -0.34505E-05  4916   0.294E-02
   1 F= -.25064520E+03 E0= -.25064520E+03  d E =-.123545E-12

K4HgCl6, as DFT relaxed it:
R-3c; a 12.007, b 12.007, c 14.791, α 90.0, β 90.0, γ 120.0
K 6a 0.333 0.667 0.917
K 18e 0.049 0.333 0.083
Hg 6b 0.000 0.000 0.000
Cl 36f 0.299 0.829 0.272
K has 6 or 8 Cl at 3.06–3.33 Å; Hg has 6 Cl at 2.69 Å.

The relaxation of K4HgCl6 on the coarser k-mesh, printed by the script:
step   energy/eV  volume/Å³  force/(eV/Å)  pressure/GPa  cycles
   1  -273.26666    639.947        0.0252         -0.67       8
   2  -273.31148    627.233        0.0239        -0.333      12
   3  -273.32696     613.14        0.0051         0.162      13
   4  -273.32775    615.593         0.001         0.058      12

VASP's OSZICAR for K4HgCl6, on the final 3×3×3 k-mesh:
       N       E                     dE             d eps       ncg     rms          rms(c)
DAV:   1    -0.273316248843E+03   -0.27332E+03   -0.36746E+00  1800   0.101E+01    0.265E+00
DAV:   2    -0.273323416553E+03   -0.71677E-02   -0.35333E-01  2496   0.341E+00    0.260E+00
DAV:   3    -0.273325813883E+03   -0.23973E-02   -0.29028E-02  2624   0.722E-01    0.197E+00
DAV:   4    -0.273328263857E+03   -0.24500E-02   -0.30998E-02  2208   0.913E-01    0.593E-01
DAV:   5    -0.273327576443E+03    0.68741E-03   -0.38991E-03  2552   0.416E-01    0.337E-01
DAV:   6    -0.273327469818E+03    0.10663E-03   -0.17449E-03  2400   0.229E-01    0.153E-01
DAV:   7    -0.273327464626E+03    0.51916E-05   -0.11586E-04  2192   0.595E-02    0.103E-01
DAV:   8    -0.273327458354E+03    0.62722E-05   -0.86550E-05  2048   0.582E-02    0.614E-02
DAV:   9    -0.273327455677E+03    0.26767E-05   -0.24049E-05  1544   0.245E-02
   1 F= -.27332746E+03 E0= -.27332746E+03  d E =-.126014E-41
